# A search for the easiest sulfiding for F2-1: TaVAu2O6

Its self-consistent runs, the preliminary ones and those for corrections included. Energies and band edges depend on the cutoff and k-points, and different programs and functionals share no zero
| Program | Functional | Cutoff (eV) | Cell | Å³/atom | k-points | Energy (eV) | Pressure (GPa) | Largest force (eV/Å) |
| --- | --- | --- | --- | --- | --- | --- | --- | --- |
| VASP | r2scan+rvv10 (spin) | 500 | Au4O6 | 13.332 | 12 | −233.86840 |  | 0.1084 |
| VASP | r2scan+rvv10 | 600 | Au4O6 | 12.980 | 10 | −233.91432 | 0.124 | 0.0066 |
| VASP | r2scan+rvv10 | 600 | Au4O6 | 12.980 | 44 | −233.91464 | 0.140 | 0.0081 |
| VASP | r2scan+rvv10 (spin) | 500 | Ta8V8O40 | 16.388 | 5 | −921.61437 |  | 0.3401 |
| VASP | r2scan+rvv10 | 600 | Ta8V8O40 | 15.836 | 4 | −921.91395 | −0.046 | 0.0164 |
| VASP | r2scan+rvv10 | 600 | Ta8V8O40 | 15.836 | 13 | −921.91415 | −0.034 | 0.0148 |
| VASP | r2scan+rvv10 | 600 | S1H2 | 650.000 | 1 | −14.82476 | −0.001 | 0.0001 |
| VASP | r2scan+rvv10 | 600 | S1H2 | 650.000 | 1 | −14.82476 | −0.001 | 0.0002 |
| VASP | r2scan+rvv10 | 600 | O1H2 | 650.000 | 1 | −15.06425 | −0.002 | 0.0013 |
| VASP | r2scan+rvv10 | 600 | O1H2 | 650.000 | 1 | −15.06426 | −0.002 | 0.0012 |
| VASP | r2scan+rvv10 (spin) | 500 | Au2S2 | 21.558 | 20 | −114.87261 |  | 0.0200 |
| VASP | r2scan+rvv10 | 600 | Au2S2 | 21.777 | 13 | −114.86452 | 0.004 | 0.0130 |
| VASP | r2scan+rvv10 | 600 | Au2S2 | 21.683 | 20 | −114.88303 | 0.021 | 0.0105 |
| VASP | r2scan+rvv10 | 600 | Au2S2 | 21.683 | 69 | −114.88907 | 0.028 | 0.0173 |
| VASP | r2scan+rvv10 (spin) | 500 | V8S8O44 | 13.660 | 4 | −555.67800 |  | 1.1650 |
| VASP | r2scan+rvv10 | 600 | V8S8O44 | 13.330 | 4 | −556.24093 | −0.028 | 0.0236 |
| VASP | r2scan+rvv10 | 600 | V8S8O44 | 13.330 | 11 | −556.24116 | −0.085 | 0.0255 |
| VASP | r2scan+rvv10 (spin) | 500 | Ta9V1O25 | 13.617 | 6 | −723.97254 |  | 0.2615 |
| VASP | r2scan+rvv10 | 600 | Ta9V1O25 | 13.466 | 6 | −724.06853 | −0.059 | 0.0106 |
| VASP | r2scan+rvv10 | 600 | Ta9V1O25 | 13.466 | 12 | −724.06720 | 0.013 | 0.0119 |
| VASP | r2scan+rvv10 (spin) | 500 | V2O4 | 9.779 | 15 | −70.80992 |  | 0.0015 |
| VASP | r2scan+rvv10 (spin) | 600 | V2O4 | 9.656 | 24 | −70.82915 | 0.282 | 0.0129 |
| VASP | r2scan+rvv10 | 500 | V2O4 | 9.656 | 36 | −70.33132 |  | 0.1467 |
| VASP | r2scan+rvv10 (spin) | 500 | V2O4 | 9.656 | 36 | −70.79242 |  | 0.0370 |
| VASP | r2scan+rvv10 (spin) | 500 | V2O4 | 9.656 | 36 | −70.51815 |  | 0.0458 |
| VASP | r2scan+rvv10 (spin) | 500 | V4O8 | 9.656 | 20 | −141.09201 |  | 0.5440 |
| VASP | r2scan+rvv10 (spin) | 500 | V4O8 | 9.656 | 28 | −141.24445 |  | 0.0790 |
| VASP | r2scan+rvv10 (spin) | 500 | V4O8 | 9.656 | 18 | −141.09711 |  | 0.5009 |
| VASP | r2scan+rvv10 (spin) | 500 | V2O4 | 9.656 | 36 | −70.79461 |  | 0.0437 |
| VASP | r2scan+rvv10 (spin) | 600 | V4O8 | 9.644 | 15 | −141.08276 | 0.135 | 0.0162 |
| VASP | r2scan+rvv10 (spin) | 600 | V2O4 | 9.656 | 90 | −70.82967 | 0.249 | 0.0399 |
| VASP | r2scan+rvv10 (spin) | 600 | V4O8 | 9.644 | 50 | −141.08181 | 0.219 | 0.0177 |
| VASP | r2scan+rvv10 (spin) | 600 | V4O8 | 9.704 | 15 | −141.38358 | 0.290 | 0.0305 |
| VASP | r2scan+rvv10 (spin) | 600 | V4O8 | 9.704 | 30 | −141.38592 | 0.296 | 0.0263 |
| VASP | r2scan+rvv10 (spin) | 500 | Ta4V4O20 | 16.607 | 6 | −460.77850 |  | 0.2914 |
| VASP | r2scan+rvv10 | 600 | Ta4V4O20 | 16.357 | 5 | −460.89432 | 0.003 | 0.0077 |
| VASP | r2scan+rvv10 | 600 | Ta4V4O20 | 16.357 | 16 | −460.89737 | −0.007 | 0.0051 |
| VASP | r2scan+rvv10 (spin) | 500 | Ta4O10 | 11.979 | 13 | −304.36861 |  | 0.1616 |
| VASP | r2scan+rvv10 | 600 | Ta4O10 | 11.812 | 12 | −304.39699 | 0.010 | 0.0257 |
| VASP | r2scan+rvv10 | 600 | Ta4O10 | 11.812 | 37 | −304.39515 | 0.001 | 0.0274 |
| VASP | r2scan+rvv10 (spin) | 500 | V2O4 | 9.792 | 20 | −70.80802 |  | 0.0071 |
| VASP | r2scan+rvv10 (spin) | 600 | V2O4 | 9.671 | 35 | −70.82908 | −0.099 | 0.0090 |
| VASP | r2scan+rvv10 | 500 | V2O4 | 9.671 | 52 | −70.32612 |  | 0.0053 |
| VASP | r2scan+rvv10 (spin) | 500 | V2O4 | 9.671 | 52 | −70.78714 |  | 0.0175 |
| VASP | r2scan+rvv10 (spin) | 500 | V2O4 | 9.671 | 52 | −70.46719 |  | 0.0710 |
| VASP | r2scan+rvv10 (spin) | 500 | V4O8 | 9.671 | 30 | −141.09728 |  | 0.4043 |
| VASP | r2scan+rvv10 (spin) | 500 | V2O4 | 9.671 | 54 | −70.79001 |  | 0.0583 |
| VASP | r2scan+rvv10 (spin) | 500 | V4O8 | 9.671 | 40 | −141.23201 |  | 0.0450 |
| VASP | r2scan+rvv10 (spin) | 500 | V4O8 | 9.671 | 27 | −141.10812 |  | 0.3626 |
| VASP | r2scan+rvv10 (spin) | 500 | V2O4 | 9.671 | 54 | −70.79463 |  | 0.0489 |
| VASP | r2scan+rvv10 (spin) | 600 | V2O4 | 9.671 | 141 | −70.83120 | −0.156 | 0.0786 |
